# HSE06 under pressure for S394: TiXeO3

Its self-consistent runs, the preliminary ones and those for corrections included. Energies and band edges depend on the program, functional, cutoff and k-points. A gap that is reported also takes in k-points off these meshes
| Program | Functional | Cutoff (eV) | Cell | Å³/atom | k-points | Energy (eV) | Band edges on its mesh (eV) | Pressure (GPa) | Largest force (eV/Å) |
| --- | --- | --- | --- | --- | --- | --- | --- | --- | --- |
| Our DFT code | r2scan+rvv10 (spin) | 500 | Ti8Xe8O24 | 21.043 | 26 | −76976.06105 | 2.1909 4.3224 | −0.020 | 0.0017 |
| Our DFT code | r2scan+rvv10 (spin) | 500 | Ti8Xe8O24 | 21.255 | 26 | −76976.02843 | 2.0291 4.1924 | −0.469 | 0.0019 |
| Our DFT code | r2scan+rvv10 (spin) | 500 | Ti8Xe8O24 | 21.255 | 26 | −76976.02966 | 2.0800 4.2151 | −0.569 | 0.0017 |
| Our DFT code | r2scan+rvv10 (spin) | 500 | Ti8Xe8O24 | 21.255 | 26 | −76976.05677 | 2.0889 4.2258 | −0.080 | 0.0025 |
| Our DFT code | r2scan+rvv10 (spin) | 500 | Ti8Xe8O24 | 21.043 | 26 | −76976.05832 | 2.1914 4.3220 | −0.019 | 0.0004 |
| Our DFT code | r2scan+rvv10 (spin) | 500 | Ti8Xe8O24 | 21.043 | 26 | −76976.05879 | 2.1907 4.3216 | −0.019 | 0.0002 |
| Our DFT code | r2scan+rvv10 (spin) | 500 | Ti8Xe8O24 | 21.043 | 26 | −76976.04342 | 2.1903 4.3214 | −0.023 | 0.0022 |
| Our DFT code | r2scan+rvv10 (spin) | 500 | Ti8Xe8O24 | 20.626 | 26 | −76976.05463 | 2.4034 4.5232 | 0.179 | 0.0010 |
| Our DFT code | r2scan+rvv10 (spin) | 500 | Ti8Xe8O24 | 21.468 | 26 | −76976.04804 | 1.9811 4.1262 | −0.185 | 0.0024 |
| Our DFT code | hse06 (spin) | 500 | Ti8Xe8O24 | 21.043 | 5 | −76844.99435 | 1.7945 4.8210 |  |  |
| Our DFT code | r2scan+rvv10 (spin) | 500 | Ti8Xe8O24 | 20.626 | 26 | −76976.05463 | 2.4034 4.5232 |  |  |
| Our DFT code | r2scan+rvv10 (spin) | 500 | Ti8Xe8O24 | 21.043 | 26 | −76976.06105 | 2.1910 4.3223 |  |  |
| Our DFT code | r2scan+rvv10 (spin) | 500 | Ti8Xe8O24 | 21.468 | 26 | −76976.04804 | 1.9812 4.1262 |  |  |
| Our DFT code | hse06 (spin) | 500 | Ti8Xe8O24 | 20.626 | 5 | −76844.85999 | 2.0134 5.0108 |  |  |
| Our DFT code | hse06 (spin) | 500 | Ti8Xe8O24 | 21.043 | 5 | −76845.00211 | 1.7968 4.8104 |  |  |
| Our DFT code | hse06 (spin) | 500 | Ti8Xe8O24 | 21.468 | 5 | −76845.12048 | 1.5831 4.6145 |  |  |
